# A pull to the peak of the stress for S1: TiRe6Si2O18

Its self-consistent runs, the preliminary ones and those for corrections included. Energies and band edges depend on the cutoff and k-points, and different programs and functionals share no zero. A gap that is reported also takes in k-points off these meshes
| Program | Functional | Cutoff (eV) | Cell | Å³/atom | k-points | Energy (eV) | Band edges on its mesh (eV) | Pressure (GPa) | Largest force (eV/Å) |
| --- | --- | --- | --- | --- | --- | --- | --- | --- | --- |
| Our DFT code | r2scan+rvv10 | 500 | Ti1Re6Si2O18 | 9.506 | 18 | −79287.93442 | 14.3819 14.5700 | −0.002 | 0.0096 |
| Our DFT code | r2scan+rvv10 | 500 | Ti1Re6Si2O18 | 9.506 | 35 | −79287.93471 | 14.3817 14.5703 | −0.003 | 0.0083 |
| Our DFT code | r2scan+rvv10 | 500 | Ti1Re6Si2O18 | 9.506 | 25 | −79287.93476 | 14.3625 14.5845 | −0.003 | 0.0084 |
| Our DFT code | r2scan+rvv10 | 500 | Ti1Re6Si2O18 | 9.547 | 50 | −79287.90180 | 14.3195 14.4648 | −1.391 | 0.0005 |
| Our DFT code | r2scan+rvv10 | 500 | Ti1Re6Si2O18 | 9.643 | 50 | −79287.85976 | 14.1367 14.3048 | −4.483 | 0.0017 |
| Our DFT code | r2scan+rvv10 | 500 | Ti1Re6Si2O18 | 9.643 | 50 | −79287.86082 | 14.0877 14.2392 | −4.429 | 0.0010 |
| Our DFT code | r2scan+rvv10 | 500 | Ti1Re6Si2O18 | 9.547 | 50 | −79287.87561 | 14.3376 14.4980 | −1.350 | 0.0004 |
| Our DFT code | r2scan+rvv10 | 500 | Ti1Re6Si2O18 | 9.545 | 50 | −79287.90289 | 14.3273 14.4750 | −1.328 | 0.0003 |
| Our DFT code | r2scan+rvv10 | 500 | Ti1Re6Si2O18 | 9.658 | 50 | −79287.47049 | 14.1562 14.1956 | −4.741 | 0.0056 |
| Our DFT code | r2scan+rvv10 | 500 | Ti1Re6Si2O18 | 9.658 | 86 | −79287.47041 | 14.1689 14.1805 | −4.741 | 0.0059 |
| Our DFT code | r2scan+rvv10 | 500 | Ti1Re6Si2O18 | 9.652 | 86 | −79287.47093 | 14.1794 14.1940 | −4.547 | 0.0070 |
| Our DFT code | r2scan+rvv10 | 500 | Ti1Re6Si2O18 | 9.780 | 86 | −79286.58544 |  | −6.830 | 0.0082 |
| Our DFT code | r2scan+rvv10 | 500 | Ti1Re6Si2O18 | 9.648 | 86 | −79286.68059 |  | −2.788 | 0.0015 |
| Our DFT code | r2scan+rvv10 | 500 | Ti1Re6Si2O18 | 9.627 | 86 | −79286.68370 |  | −2.200 | 0.0039 |
| Our DFT code | r2scan+rvv10 | 500 | Ti1Re6Si2O18 | 9.600 | 50 | −79287.74342 | 14.2592 14.3295 | −3.043 | 0.0031 |
| Our DFT code | r2scan+rvv10 | 500 | Ti1Re6Si2O18 | 9.600 | 86 | −79287.74347 | 14.2417 14.3430 | −3.043 | 0.0034 |
| Our DFT code | r2scan+rvv10 | 500 | Ti1Re6Si2O18 | 9.601 | 50 | −79287.74345 | 14.2557 14.3261 | −3.104 | 0.0047 |
| Our DFT code | r2scan+rvv10 | 500 | Ti1Re6Si2O18 | 9.601 | 86 | −79287.74349 | 14.2383 14.3396 | −3.104 | 0.0051 |
| Our DFT code | r2scan+rvv10 | 500 | Ti1Re6Si2O18 | 9.718 | 86 | −79286.98968 |  | −6.132 | 0.0032 |
| Our DFT code | r2scan+rvv10 | 500 | Ti1Re6Si2O18 | 9.697 | 86 | −79286.99301 | 14.0927 14.1221 | −5.448 | 0.0028 |
| Our DFT code | r2scan+rvv10 | 500 | Ti1Re6Si2O18 | 9.675 | 86 | −79287.24194 | 14.1052 14.1655 | −5.081 | 0.0046 |
| Our DFT code | r2scan+rvv10 | 500 | Ti1Re6Si2O18 | 9.679 | 86 | −79287.24202 | 14.0981 14.1573 | −5.203 | 0.0073 |
| Our DFT code | r2scan+rvv10 | 500 | Ti1Re6Si2O18 | 9.718 | 86 | −79286.76420 | 14.0410 14.0757 | −5.462 | 0.0090 |
| Our DFT code | r2scan+rvv10 | 500 | Ti1Re6Si2O18 | 9.668 | 86 | −79286.77743 | 14.1353 14.1813 | −3.667 | 0.0103 |
| Our DFT code | r2scan+rvv10 | 500 | Ti1Re6Si2O18 | 9.630 | 86 | −79286.77965 |  | −2.329 | 0.0031 |
| Our DFT code | r2scan+rvv10 | 500 | Ti1Re6Si2O18 | 9.636 | 86 | −79286.77980 |  | −2.564 | 0.0081 |
| Our DFT code | r2scan+rvv10 | 500 | Ti1Re6Si2O18 | 9.634 | 86 | −79286.77982 |  | −2.476 | 0.0076 |
